# Excerpts of the magnetic runs: K4CrIr2O8 (part 1 of 4)

The nominal charges in K4CrIr2O8 are K +1, Cr +4, Ir +4 and O -2.

Starting structure, polymorph S6, as r²SCAN+rVV10 relaxed it
atoms  volume (Å³ an atom)
30     17.460

Our DFT code, linear response in r²SCAN+U, polymorph S6, in a first state, with U in = Cr 4.0 eV, Ir 4.0 eV, cell repeated 2×1×1
Crystal: 60 atoms, lattice volume = 1047.622 Å³
Cr (atom 24 and its equivalents): n₀ = 4.3701, χ₀ = -0.5753 eV⁻¹, χ = -0.1397 eV⁻¹, U = 5.419 eV
Ir (atom 26 and its equivalents): n₀ = 7.3403, χ₀ = -0.4198 eV⁻¹, χ = -0.1642 eV⁻¹, U = 3.618 eV
Ir (atom 28 and its equivalents): n₀ = 7.2511, χ₀ = -0.3830 eV⁻¹, χ = -0.1594 eV⁻¹, U = 3.559 eV

Our DFT code, linear response in r²SCAN+U, polymorph S6, in the lowest state of the search below, with U in = Cr 5.42 eV, Ir 3.59 eV, cell repeated 2×1×1
Crystal: 60 atoms, lattice volume = 1047.622 Å³
Cr (atom 24 and its equivalents): n₀ = 4.3556, χ₀ = -0.5754 eV⁻¹, χ = -0.1398 eV⁻¹, U = 5.417 eV
Cr (atom 25 and its equivalents): n₀ = 4.3556, χ₀ = -0.5754 eV⁻¹, χ = -0.1398 eV⁻¹, U = 5.416 eV
Ir (atom 26 and its equivalents): n₀ = 7.2812, χ₀ = -0.4061 eV⁻¹, χ = -0.1639 eV⁻¹, U = 3.542 eV
Ir (atom 27 and its equivalents): n₀ = 7.2812, χ₀ = -0.4061 eV⁻¹, χ = -0.1639 eV⁻¹, U = 3.542 eV
Ir (atom 28 and its equivalents): n₀ = 7.3114, χ₀ = -0.4286 eV⁻¹, χ = -0.1656 eV⁻¹, U = 3.615 eV
Ir (atom 29 and its equivalents): n₀ = 7.3114, χ₀ = -0.4286 eV⁻¹, χ = -0.1656 eV⁻¹, U = 3.615 eV

U by element, polymorph S6. The U used comes from the state before the last search, as the mean over that element's sites, and the last column is how far it moves when recalculated in that search's lowest state
element  U used (eV)  from             change (eV)
Cr       5.42         linear response  0.0
Ir       3.59         linear response  -0.01

Occupation-matrix control in r²SCAN+U, polymorph S6, Cr with 2 electrons: 12 of 12 starts converged, and the lowest 12 end within 1 meV an ion of each other
above lowest (eV an ion)  gap (eV)  moments (μB)
0.0000                    1.04      O |m| 0.00 to 0.16 Cr +0.00,+0.00 Ir |m| 0.40 to 0.55

Occupation-matrix control in r²SCAN+U, polymorph S6, Ir with 5 electrons: 5 of 5 starts converged (the shell has 1 high-spin filling), and the lowest 5 are listed
start                        above lowest (eV an ion)  gap (eV)  moments (μB)
↑ z2 xz yz xy, ↓ yz          0.0000                    1.07      O |m| 0.00 to 0.15 Cr +0.00,+0.00 Ir |m| 0.43 to 0.53
↑ xz yz xy, ↓ yz xy          0.0000                    1.07      O |m| 0.00 to 0.15 Cr +0.00,+0.00 Ir |m| 0.43 to 0.53
↑ z2 xz yz xy, ↓ xz          0.0687                    0.62      O |m| 0.00 to 0.21 Cr -0.00,-0.00 Ir |m| 0.41 to 0.45
↑ z2 xz yz x2-y2 xy, ↓ none  0.0691                    0.44      O |m| 0.00 to 0.24 Cr +0.00,+0.00 Ir |m| 0.29 to 0.50
↑ xz yz xy, ↓ xz yz          0.0692                    0.43      O |m| 0.00 to 0.24 Cr +0.00,+0.00 Ir |m| 0.29 to 0.50

U-ramping in r²SCAN+U, polymorph S6
share of U  E (eV)        gap (eV)
0           -76002.82859  0.0
0.1         -76000.30087  0.0
0.2         -75997.78608  0.0
0.4         -75992.81112  0.125
0.6         -75987.87776  0.204
0.8         -75982.97027  0.298
1           -75978.09523  0.431

The routes to the ground state at that U, polymorph S6. Each is named for its start, which the run is free to leave. The fillings tried have the nominal charge's count of electrons, or one within an electron of it. Where none of them beat the state that the search began with, an element's lowest filling is that state's
route                          E (eV)        gap (eV)  moments (μB)
lowest of all                  -75978.37356  1.133     O |m| 0.00 to 0.15 Cr +0.00,-0.00 Ir -0.53,+0.53,-0.43,+0.43
each element's lowest filling  -75978.37195  1.072     O |m| 0.00 to 0.15 Cr +0.00,+0.00 Ir +0.53,+0.53,+0.43,+0.43
Our code's search              -75978.37356  1.133     O |m| 0.00 to 0.15 Cr +0.00,-0.00 Ir -0.53,+0.53,-0.43,+0.43
U-ramping                      -75978.09523  0.431     O |m| 0.00 to 0.24 Cr +0.00,+0.00 Ir +0.29,+0.29,+0.50,+0.50

Unlike fillings after relaxation of the cell and atoms in r²SCAN+U+D4, polymorph S6. The spin orders are calculated on filling 1
state      atoms  volume (Å³ an atom)  space group  E (eV)        gap (eV)  moments (μB)
filling 1  30     17.912               P-1          -75980.32373  1.25      O |m| 0.00 to 0.16 Cr -0.00,-0.00 Ir +0.45,+0.45,+0.46,+0.46
filling 2  30     17.925               P-1          -75980.32334  1.251     O |m| 0.00 to 0.16 Cr -0.00,-0.00 Ir +0.45,+0.45,+0.46,+0.46

The primitive cell to which the supercells and wavevectors below refer, and its spins, polymorph S6
a =   5.4917   0.0365  -0.0539  (Å; length 5.492)
b =   0.0163   8.6807  -0.1292  (Å; length 8.682)
c =  -0.3574  -2.6126  11.3142  (Å; length 11.617)
element  fractional position   moment (μB)
Ir       0.7183 0.7889 0.4026  +0.45
Ir       0.2823 0.2114 0.5970  +0.45
Ir       0.2671 0.7956 0.4003  +0.46
Ir       0.7334 0.2046 0.5993  +0.46

Collinear spin orders in r²SCAN+U, polymorph S6: the lowest 14 of 48, each against parallel spins in its own supercell (rows of the matrix on the primitive cell)
supercell    spins         above parallel (meV a primitive cell)  gap (eV)
102/011/003  uuddduududdu  -284.699                               1.44
100/011/002  udduduud      -284.479                               1.51
100/020/001  udduduud      -284.474                               1.51
101/011/002  udduduud      -284.170                               1.43
110/020/001  udduduud      -284.169                               1.43
100/010/002  uudddduu      -284.167                               1.50
100/010/001  uudd          -284.164                               1.50
200/010/001  uudddduu      -284.027                               1.40
101/010/002  uudddduu      -284.020                               1.40
100/010/002  udduduud      -281.482                               1.50
100/010/001  uddu          -281.480                               1.50
200/010/001  udduduud      -281.388                               1.36
101/010/002  udduduud      -281.381                               1.36
100/011/002  uudddduu      -281.177                               1.49

The order that is called the lowest from here on, polymorph S6
uuddduududdu in 102/011/003

Heisenberg fit, E = −Σ J s·s′ over pairs of unit spins within 10.0 Å, polymorph S6: 48 orders, rms energy 190.861 meV, rms miss of an order that is left out 0.299 meV
pair   distance (Å)  pairs a cell  J (meV)  error (meV)
Ir–Ir  2.48–2.48     2             -72.597  0.028
Ir–Ir  3.02–3.02     2             2.593    0.027
Ir–Ir  3.78–3.78     2             -0.794   0.014
Ir–Ir  4.50–4.54     2             -0.030   0.021
Ir–Ir  4.80–4.88     2             -0.016   0.025
Ir–Ir  5.49–5.49     4             1.232    0.008
Ir–Ir  6.04–6.04     2             0.015    0.015
Ir–Ir  6.49–6.57     2             -0.071   0.016
Ir–Ir  6.65–6.68     5             -0.004   0.008
Ir–Ir  6.84–6.84     1             0.073    0.039
Ir–Ir  7.97–7.97     2             -0.175   0.029
Ir–Ir  8.13–8.20     4             -0.004   0.008
Ir–Ir  8.51–8.51     2             -0.058   0.029
Ir–Ir  8.68–8.68     4             -0.008   0.007
Ir–Ir  8.82–8.82     2             0.011    0.025
Ir–Ir  8.99–9.07     4             -0.006   0.008
Ir–Ir  9.10–9.11     2             0.032    0.020
Ir–Ir  9.28–9.34     4             -0.016   0.018
Ir–Ir  9.50–9.50     2             -0.015   0.015
Ir–Ir  9.71–9.71     1             0.031    0.034
Ir–Ir  9.83–9.92     2             -0.022   0.026
Ir–Ir  10.00–10.00   1             -0.074   0.040

Our DFT code, HSE06, polymorph S6, the lowest order, run in supercell 102/011/003
Crystal: 90 atoms, lattice volume = 1612.046 Å³
Magnetization: 0.0000 μB (396.0000 up, 396.0000 down)
Absolute magnetization: 13.9304 μB (∫|ρ↑−ρ↓|, with the PAW one-centre terms)
E sigma→0 (E₀):  -227658.156244 eV

Our DFT code, HSE06, polymorph S6, a rival (uudd in 100/010/001), run in supercell 102/011/003
Crystal: 90 atoms, lattice volume = 1612.046 Å³
Magnetization: 0.0000 μB (396.0000 up, 396.0000 down)
Absolute magnetization: 13.5281 μB (∫|ρ↑−ρ↓|, with the PAW one-centre terms)
E sigma→0 (E₀):  -227658.129606 eV

That rival above the lowest order, polymorph S6. It is the closest among the orders that fit one supercell with the lowest, kept their moments before the hybrid and differ from it in the fitted pairs' alignments. The hybrid's difference is rounded to a hundredth of a meV
functional  meV a primitive cell
r²SCAN+U    0.534
HSE06       8.880
other orders that lie below that rival in r²SCAN+U and weren't run in HSE06: 5, the nearest within 0.219 meV of the lowest



The lowest order after its own relaxation in r²SCAN+U+D4, polymorph S6. A supercell has its own k-mesh, so this energy doesn't compare with the primitive cell's
state         atoms  volume (Å³ an atom)  space group  E (eV)         gap (eV)  moments (μB)
lowest order  90     17.911               P-1          -227941.84379  1.446     O |m| 0.00 to 0.17 Cr +0.00,+0.00,-0.00,+0.00,+0.00,-0.00 Ir |m| 0.60 to 0.62



Our DFT code, the lowest of the runs with spin–orbit coupling, polymorph S6. Fully relativistic potentials give this energy a zero of its own.
  R²SCAN+U gives a shell that isn't half full too little orbital moment, in an f shell by several times, so its orbital and total
  moments here are unreliable
Magnetization: |M| = 0.0356 μB,  M = (+0.0009, -0.0292, -0.0203) μB
E sigma→0 (E₀):  -227619.789553 eV
--- Hubbard shell moments (per corrected site; Tr N in electrons; μ in μ_B) ---
  shell 0 (Cr): Tr N=4.3538  μ_S=(+0.0006, +0.0006, -0.0006)  μ_L=(+0.0001, +0.0001, +0.0002)  μ=(+0.0007, +0.0007, -0.0004)
  shell 1 (Cr): Tr N=4.3539  μ_S=(+0.0006, +0.0006, -0.0006)  μ_L=(+0.0001, +0.0001, +0.0002)  μ=(+0.0007, +0.0007, -0.0004)
  shell 2 (Ir): Tr N=7.2726  μ_S=(+0.5605, +0.4517, -0.5429)  μ_L=(+0.2831, +0.1347, -0.1949)  μ=(+0.8437, +0.5864, -0.7378)
  shell 3 (Ir): Tr N=7.2727  μ_S=(+0.5605, +0.4517, -0.5429)  μ_L=(+0.2831, +0.1346, -0.1949)  μ=(+0.8435, +0.5863, -0.7377)
  shell 4 (Ir): Tr N=7.2533  μ_S=(-0.5794, -0.4765, +0.5497)  μ_L=(-0.2924, -0.1843, +0.2163)  μ=(-0.8717, -0.6607, +0.7660)
  (the other shells' lines are left out)



Our DFT code, high-frequency dielectric tensor by linear response in HSE06, polymorph S6, and the hybrid's share of exact exchange
  9.309   -0.362    0.584
 -0.362    2.729   -0.095
  0.584   -0.095    2.803
3 / trace = 3 / 14.841 = 0.202
Our DFT code warned that the k-mesh looks too coarse for this response.

On the structure relaxed in r2SCAN+EpsX+D4, polymorph S6 (90 atoms, P-1, 17.757 Å³ an atom). The gaps are between the points of a coarse k-mesh, and so are upper limits
method and order                E (eV)         gap (eV)  net moment (μB)  moments (μB)
r2SCAN+EpsX+D4, lowest order    -227940.09819  2.32      0.0              O |m| 0.00 to 0.20 Cr +0.00,+0.00,-0.00,+0.00,+0.00,-0.00 Ir |m| 0.44 to 0.49
r2SCAN+EpsX+D4, parallel spins  -227939.28393  1.392     12.0             O |m| 0.00 to 0.23 Cr -0.00,-0.00,-0.00,-0.00,-0.00,-0.00 Ir |m| 0.42 to 0.44
HSE06+D4, lowest order          -227670.72013  1.742     0.0              O |m| 0.00 to 0.20 Cr +0.00,+0.00,-0.00,+0.00,+0.00,-0.00 Ir |m| 0.40 to 0.46

The lowest order's own cell after that relaxation, and its moments over 0.3 μB, polymorph S6
a =   5.4174   8.7484  -0.0710  (Å; length 10.290)
b =   0.3313  -6.2327 -11.2579  (Å; length 12.872)
c = -10.8352   8.6710   0.0653  (Å; length 13.878)
element  fractional position   moment (μB)
Ir       0.8300 0.6006 0.5565  +0.44
Ir       0.1706 0.3998 0.4436  +0.44
Ir       0.6867 0.6031 0.7088  -0.49
Ir       0.3138 0.3973 0.2913  -0.49
Ir       0.4967 0.6005 0.8900  -0.48
Ir       0.8375 0.3998 0.7767  +0.49
Ir       0.3531 0.6032 0.0422  +0.49
Ir       0.9811 0.3970 0.6245  -0.44
Ir       0.1630 0.6006 0.2234  +0.49
Ir       0.5039 0.3999 0.1101  -0.48
Ir       0.0195 0.6034 0.3756  -0.44
Ir       0.6475 0.3972 0.9579  +0.49

Starting structure, polymorph S10, as r²SCAN+rVV10 relaxed it
atoms  volume (Å³ an atom)
30     18.000

Our DFT code, linear response in r²SCAN+U, polymorph S10, in a first state, with U in = Cr 4.0 eV, Ir 4.0 eV, cell repeated 1×1×1
Crystal: 30 atoms, lattice volume = 539.999 Å³
Cr (atom 24 and its equivalents): n₀ = 4.3682, χ₀ = -0.5747 eV⁻¹, χ = -0.1397 eV⁻¹, U = 5.419 eV
Cr (atom 25 and its equivalents): n₀ = 4.3677, χ₀ = -0.5748 eV⁻¹, χ = -0.1396 eV⁻¹, U = 5.422 eV
Ir (atom 26 and its equivalents): n₀ = 7.3865, χ₀ = -0.4246 eV⁻¹, χ = -0.1652 eV⁻¹, U = 3.607 eV
Ir (atom 28 and its equivalents): n₀ = 7.2360, χ₀ = -0.3897 eV⁻¹, χ = -0.1598 eV⁻¹, U = 3.585 eV

Our DFT code, linear response in r²SCAN+U, polymorph S10, in the lowest state of the search below, with U in = Cr 5.42 eV, Ir 3.6 eV, cell repeated 1×1×1
Crystal: 30 atoms, lattice volume = 539.999 Å³
Cr (atom 24 and its equivalents): n₀ = 4.3537, χ₀ = -0.5747 eV⁻¹, χ = -0.1397 eV⁻¹, U = 5.416 eV
Cr (atom 25 and its equivalents): n₀ = 4.3532, χ₀ = -0.5748 eV⁻¹, χ = -0.1397 eV⁻¹, U = 5.418 eV
Ir (atom 26 and its equivalents): n₀ = 7.3195, χ₀ = -0.4064 eV⁻¹, χ = -0.1653 eV⁻¹, U = 3.499 eV
Ir (atom 28 and its equivalents): n₀ = 7.2875, χ₀ = -0.4282 eV⁻¹, χ = -0.1658 eV⁻¹, U = 3.615 eV

U by element, polymorph S10. The U used comes from the state before the last search, as the mean over that element's sites, and the last column is how far it moves when recalculated in that search's lowest state
element  U used (eV)  from             change (eV)
Cr       5.42         linear response  0.0
Ir       3.6          linear response  -0.04

Occupation-matrix control in r²SCAN+U, polymorph S10, Cr with 2 electrons: 12 of 12 starts converged, and the lowest 12 end within 1 meV an ion of each other
above lowest (eV an ion)  gap (eV)  moments (μB)
0.0000                    1.18      O |m| 0.00 to 0.17 Cr +0.00,+0.01 Ir |m| 0.48 to 0.48

Occupation-matrix control in r²SCAN+U, polymorph S10, Ir with 5 electrons: 5 of 5 starts converged (the shell has 1 high-spin filling), and the lowest 5 are listed
start                        above lowest (eV an ion)  gap (eV)  moments (μB)
↑ z2 xz yz xy, ↓ yz          0.0000                    1.18      O |m| 0.00 to 0.18 Cr -0.00,+0.00 Ir |m| 0.48 to 0.48
↑ xz yz xy, ↓ xz yz          0.0000                    1.18      O |m| 0.00 to 0.18 Cr -0.00,+0.00 Ir |m| 0.48 to 0.48
↑ xz yz xy, ↓ yz xy          0.0000                    1.18      O |m| 0.00 to 0.17 Cr -0.00,+0.00 Ir |m| 0.48 to 0.48
↑ z2 xz yz x2-y2 xy, ↓ none  0.0605                    0.37      O |m| 0.00 to 0.24 Cr -0.00,-0.00 Ir |m| 0.14 to 0.69
↑ z2 xz yz xy, ↓ xz          0.0905                    0.64      O |m| 0.00 to 0.20 Cr +0.00,-0.00 Ir |m| 0.46 to 0.56

U-ramping in r²SCAN+U, polymorph S10
share of U  E (eV)        gap (eV)
0           -76002.83072  0.104
0.1         -76000.29629  0.0
0.2         -75997.76337  0.0
0.4         -75992.71826  0.0
0.6         -75988.00094  0.537
0.8         -75983.17451  0.842
1           -75978.41308  1.177

The routes to the ground state at that U, polymorph S10. Each is named for its start, which the run is free to leave. The fillings tried have the nominal charge's count of electrons, or one within an electron of it. Where none of them beat the state that the search began with, an element's lowest filling is that state's
route                          E (eV)        gap (eV)  moments (μB)
lowest of all                  -75978.41309  1.176     O |m| 0.00 to 0.17 Cr +0.00,+0.00 Ir +0.48,+0.48,+0.48,+0.48
each element's lowest filling  -75978.41308  1.177     O |m| 0.00 to 0.17 Cr +0.00,+0.00 Ir +0.48,+0.48,+0.48,+0.48
Our code's search              -75978.41309  1.176     O |m| 0.00 to 0.17 Cr +0.00,+0.00 Ir +0.48,+0.48,+0.48,+0.48
U-ramping                      -75978.41308  1.177     O |m| 0.00 to 0.17 Cr +0.00,+0.00 Ir +0.48,+0.48,+0.48,+0.48

Unlike fillings after relaxation of the cell and atoms in r²SCAN+U+D4, polymorph S10. The spin orders are calculated on filling 1
state      atoms  volume (Å³ an atom)  space group  E (eV)        gap (eV)  moments (μB)
filling 1  30     18.33                P1           -75980.39388  1.335     O |m| 0.00 to 0.20 Cr +0.00,+0.00 Ir +0.44,+0.45,+0.49,+0.51
filling 2  30     18.329               P1           -75980.39377  1.335     O |m| 0.00 to 0.20 Cr +0.00,+0.00 Ir +0.44,+0.45,+0.49,+0.51

The primitive cell to which the supercells and wavevectors below refer, and its spins, polymorph S10
a =   5.4409  -4.8130  -0.0041  (Å; length 7.264)
b =   5.4413   4.8134   0.0088  (Å; length 7.265)
c =  -3.3133   0.0139  10.4972  (Å; length 11.008)
element  fractional position   moment (μB)
Ir       0.7913 0.3115 0.0065  +0.43
Ir       0.3107 0.7972 0.0147  +0.45
Ir       0.0247 0.5243 0.0044  +0.49
Ir       0.5243 0.0323 0.0174  +0.51

Collinear spin orders in r²SCAN+U, polymorph S10: the lowest 14 of 51, each against parallel spins in its own supercell (rows of the matrix on the primitive cell)
supercell    spins         above parallel (meV a primitive cell)  gap (eV)
101/011/002  udduduud      -0.699                                 1.38
110/020/001  udduduud      -0.699                                 1.38
101/012/003  uuuuudduduud  -0.469                                 1.36
100/010/002  uuuudddd      0.001                                  1.34
100/011/002  uuuddddu      0.539                                  1.47
101/010/002  udddduuu      0.540                                  1.47
101/010/002  uududdud      2.308                                  1.47
100/010/001  udud          3.648                                  1.49
100/010/002  ududdudu      3.650                                  1.49
101/011/002  uudddduu      3.791                                  1.48
110/020/001  uudddduu      3.793                                  1.48
120/030/001  udduudduduud  21.531                                 1.39
110/030/001  uuuuuddudddd  24.891                                 1.39
110/030/001  uuddudduduud  25.524                                 1.38

The order that is called the lowest from here on, polymorph S10
udduduud in 101/011/002

Heisenberg fit, E = −Σ J s·s′ over pairs of unit spins within 11.0 Å, polymorph S10: 51 orders, rms energy 50.764 meV, rms miss of an order that is left out 2.919 meV
pair   distance (Å)  pairs a cell  J (meV)         error (meV)
Ir–Ir  2.43–2.44     2             19.590          0.297
Ir–Ir  3.01–3.01     2             2.291           0.280
Ir–Ir  4.65–4.65     1             -0.768          0.534
Ir–Ir  4.77–4.86     2             0.616           0.362
Ir–Ir  4.98–4.98     1             -0.615          0.501
Ir–Ir  5.34–5.34     2             0.029           0.296
Ir–Ir  5.44–5.45     6             -0.412          0.143
Ir–Ir  5.59–5.59     2             -0.071          0.279
Ir–Ir  5.76–5.76     2             0.006           0.271
Ir–Ir  7.26–7.26     8             -0.047          0.073
Ir–Ir  7.87–7.88     2             not determined
Ir–Ir  8.45–8.45     2             not determined
Ir–Ir  9.17–9.18     2             not determined
Ir–Ir  9.28–9.28     2             not determined
Ir–Ir  9.63–9.70     6             not determined
Ir–Ir  9.75–9.83     4             not determined
Ir–Ir  10.03–10.03   4             not determined
Ir–Ir  10.14–10.15   2             not determined
Ir–Ir  10.39–10.39   1             not determined
Ir–Ir  10.51–10.61   4             not determined
Ir–Ir  10.63–10.63   1             not determined
Ir–Ir  10.80–10.88   6             not determined
Ir–Ir  10.92–10.92   2             not determined

Our DFT code, HSE06, polymorph S10, the lowest order, run in supercell 101/011/002
Crystal: 60 atoms, lattice volume = 1099.807 Å³
Magnetization: 0.0000 μB (264.0000 up, 264.0000 down)
Absolute magnetization: 8.7454 μB (∫|ρ↑−ρ↓|, with the PAW one-centre terms)
E sigma→0 (E₀):  -151772.394760 eV

Our DFT code, HSE06, polymorph S10, a rival (uuuu in 100/010/001), run in supercell 101/011/002
Crystal: 60 atoms, lattice volume = 1099.807 Å³
Magnetization: 8.0000 μB (268.0000 up, 260.0000 down)
Absolute magnetization: 8.7509 μB (∫|ρ↑−ρ↓|, with the PAW one-centre terms)
E sigma→0 (E₀):  -151772.392482 eV

That rival above the lowest order, polymorph S10. It is the closest among the orders that fit one supercell with the lowest, kept their moments before the hybrid and differ from it in the fitted pairs' alignments. The hybrid's difference is rounded to a hundredth of a meV
functional  meV a primitive cell
r²SCAN+U    0.699
HSE06       1.140
other orders that lie below that rival in r²SCAN+U and weren't run in HSE06: 2, the nearest within 0.000 meV of the lowest

Classical Monte Carlo on the fitted couplings, without anisotropy, polymorph S10. Those that aren't determined keep the damped fit's own values. The order parameter m is the root of the spins' share in their strongest wavevector, and the other columns are the largest cell's. χ is from the net moment's mean square with nothing subtracted, so in a cell with a net moment it grows with the cell
T (K)  m, 576 spins  m, 1536 spins  m, 4608 spins  C (k_B a spin)  χ (μB/T a spin)  net moment / saturation  wavevector
2.22   0.835         0.854          0.862          0.97            0.00703          0.007                    0.5 0.5 0.5
2.95   0.823         0.793          0.828          0.95            0.00569          0.008                    0.5 0.5 0.5
3.91   0.633         0.743          0.733          1.01            0.00646          0.010                    0.5 0.5 0.5
5      0.655         0.540          0.685          1.21            0.00732          0.012                    0.5 0.5 0.5
6.42   0.536         0.535          0.416          1.31            0.0062           0.012                    0.5 0.5 0.5
8.51   0.405         0.323          0.183          1.23            0.0073           0.015                    0.5 0.5 0.375
10.5   0.295         0.201          0.127          0.90            0.00776          0.017                    0.5 0.5 0.375
14     0.225         0.146          0.095          0.82            0.00565          0.017                    0.5 0.5 0.125

Peaks in that Monte Carlo, polymorph S10
spins  peak of m's variance (K)  maximum of smoothed C (K)  its height (k_B a spin)
576    7.03                      3.64                       1.25
1536   7.01                      8.51                       1.45
4608   7.06                      7.93                       1.26
peak of m's variance for 8 sets of couplings drawn from the fit's errors, each cooled through half as many temperatures, 576 spins (K): 13.14, 5.55, 4.85, 9.82, 2.46, 9.6, 10.34, 3.05
their standard deviation (K): 3.88
m at the lowest temperature (1.93 K), from the smallest cell to the largest: 0.881, 0.896, 0.875
the largest cell's strongest wavevector at the 21 temperatures below the peak: 0.5 0.5 0.5 at 21
its highest m there: 0.875

The lowest order after its own relaxation in r²SCAN+U+D4, polymorph S10. A supercell has its own k-mesh, so this energy doesn't compare with the primitive cell's
state         atoms  volume (Å³ an atom)  space group  E (eV)         gap (eV)  moments (μB)
lowest order  60     18.33                P1           -151960.78944  1.383     O |m| 0.00 to 0.20 Cr -0.00,-0.00,+0.00,+0.00 Ir +0.44,-0.45,-0.49,+0.51,-0.44,+0.45,+0.49,-0.51



Our DFT code, the lowest of the runs with spin–orbit coupling, polymorph S10. Fully relativistic potentials give this energy a zero of its own.
  R²SCAN+U gives a shell that isn't half full too little orbital moment, in an f shell by several times, so its orbital and total
  moments here are unreliable
Magnetization: |M| = 0.0000 μB,  M = (+0.0000, +0.0000, -0.0000) μB
E sigma→0 (E₀):  -151746.103572 eV
--- Hubbard shell moments (per corrected site; Tr N in electrons; μ in μ_B) ---
  shell 0 (Cr): Tr N=4.3532  μ_S=(-0.0001, +0.0002, -0.0002)  μ_L=(-0.0000, -0.0000, +0.0001)  μ=(-0.0001, +0.0002, -0.0001)
  shell 1 (Cr): Tr N=4.3525  μ_S=(-0.0001, +0.0001, -0.0000)  μ_L=(-0.0000, +0.0000, +0.0000)  μ=(-0.0001, +0.0001, +0.0000)
  shell 2 (Ir): Tr N=7.3163  μ_S=(+0.4682, +0.0281, +0.3387)  μ_L=(+0.0899, -0.0079, +0.0626)  μ=(+0.5580, +0.0202, +0.4013)
  shell 3 (Ir): Tr N=7.3019  μ_S=(-0.5441, -0.0467, -0.4469)  μ_L=(-0.1879, -0.0357, -0.2266)  μ=(-0.7321, -0.0824, -0.6736)
  shell 4 (Ir): Tr N=7.2538  μ_S=(-0.5966, -0.0458, -0.4892)  μ_L=(-0.2435, -0.0029, -0.2511)  μ=(-0.8401, -0.0487, -0.7403)
  (the other shells' lines are left out)



Our DFT code, high-frequency dielectric tensor by linear response in HSE06, polymorph S10, and the hybrid's share of exact exchange
  6.811   -0.010    0.019
 -0.010    2.506    0.002
  0.019    0.002    2.694
3 / trace = 3 / 12.011 = 0.25
Our DFT code warned that the k-mesh looks too coarse for this response.


The lowest order's own cell after that relaxation, and its moments over 0.3 μB, polymorph S10
a =  -0.0009   9.6071   0.0122  (Å; length 9.607)
b = -10.7327   0.0010  -0.0032  (Å; length 10.733)
c =   2.0976  -4.7905  10.4636  (Å; length 11.698)
element  fractional position   moment (μB)
Ir       0.2625 0.9521 0.0062  +0.44
Ir       0.7514 0.9537 0.0149  -0.45
Ir       0.7522 0.2281 0.0041  -0.48
Ir       0.2624 0.2312 0.0175  +0.50
Ir       0.7625 0.4521 0.0062  -0.44
Ir       0.2514 0.4537 0.0149  +0.45
Ir       0.2522 0.7281 0.0041  +0.48
Ir       0.7624 0.7312 0.0175  -0.50

Starting structure, polymorph S18, from a relaxation in r²SCAN+rVV10 that didn't meet its tolerances
atoms  volume (Å³ an atom)
60     18.269

Our DFT code, linear response in r²SCAN+U, polymorph S18, in a first state, with U in = Cr 4.0 eV, Ir 4.0 eV, cell repeated 1×1×1
Crystal: 60 atoms, lattice volume = 1096.154 Å³
Cr (atom 48 and its equivalents): n₀ = 4.3790, χ₀ = -0.5725 eV⁻¹, χ = -0.1400 eV⁻¹, U = 5.398 eV
Cr (atom 49 and its equivalents): n₀ = 4.3724, χ₀ = -0.5733 eV⁻¹, χ = -0.1401 eV⁻¹, U = 5.395 eV
Cr (atom 50 and its equivalents): n₀ = 4.3724, χ₀ = -0.5733 eV⁻¹, χ = -0.1401 eV⁻¹, U = 5.393 eV
Cr (atom 51 and its equivalents): n₀ = 4.3807, χ₀ = -0.5723 eV⁻¹, χ = -0.1401 eV⁻¹, U = 5.393 eV
Ir (atom 52 and its equivalents): n₀ = 7.3388, χ₀ = -0.4156 eV⁻¹, χ = -0.1652 eV⁻¹, U = 3.540 eV
Ir (atom 53 and its equivalents): n₀ = 7.2704, χ₀ = -0.3822 eV⁻¹, χ = -0.1606 eV⁻¹, U = 3.489 eV
Ir (atom 54 and its equivalents): n₀ = 7.3388, χ₀ = -0.4156 eV⁻¹, χ = -0.1652 eV⁻¹, U = 3.540 eV
Ir (atom 55 and its equivalents): n₀ = 7.2705, χ₀ = -0.3823 eV⁻¹, χ = -0.1606 eV⁻¹, U = 3.489 eV
(the other sites' lines are left out, though they count in each element's mean)

Our DFT code, linear response in r²SCAN+U, polymorph S18, in the lowest state of the search below, with U in = Cr 5.39 eV, Ir 3.51 eV, cell repeated 1×1×1
Crystal: 60 atoms, lattice volume = 1096.154 Å³
Cr (atom 48 and its equivalents): n₀ = 4.3649, χ₀ = -0.5724 eV⁻¹, χ = -0.1401 eV⁻¹, U = 5.392 eV
Cr (atom 49 and its equivalents): n₀ = 4.3581, χ₀ = -0.5733 eV⁻¹, χ = -0.1401 eV⁻¹, U = 5.391 eV
Cr (atom 50 and its equivalents): n₀ = 4.3582, χ₀ = -0.5733 eV⁻¹, χ = -0.1401 eV⁻¹, U = 5.392 eV
Cr (atom 51 and its equivalents): n₀ = 4.3666, χ₀ = -0.5722 eV⁻¹, χ = -0.1402 eV⁻¹, U = 5.385 eV
Ir (atom 52 and its equivalents): n₀ = 7.3451, χ₀ = -0.4403 eV⁻¹, χ = -0.1689 eV⁻¹, U = 3.528 eV
Ir (atom 53 and its equivalents): n₀ = 7.2762, χ₀ = -0.4110 eV⁻¹, χ = -0.1659 eV⁻¹, U = 3.458 eV
Ir (atom 54 and its equivalents): n₀ = 7.3451, χ₀ = -0.4403 eV⁻¹, χ = -0.1689 eV⁻¹, U = 3.528 eV
Ir (atom 55 and its equivalents): n₀ = 7.2763, χ₀ = -0.4111 eV⁻¹, χ = -0.1660 eV⁻¹, U = 3.458 eV
(the other sites' lines are left out, though they count in each element's mean)

U by element, polymorph S18. The U used comes from the state before the last search, as the mean over that element's sites, and the last column is how far it moves when recalculated in that search's lowest state
element  U used (eV)  from             change (eV)
Cr       5.39         linear response  0.0
Ir       3.51         linear response  -0.02

Occupation-matrix control in r²SCAN+U, polymorph S18, Cr with 2 electrons: 12 of 12 starts converged, and the lowest 12 end within 1 meV an ion of each other
above lowest (eV an ion)  gap (eV)  moments (μB)
0.0000                    1.27      O |m| 0.00 to 0.17 Cr |m| 0.00 to 0.00 Ir |m| 0.41 to 0.53

Occupation-matrix control in r²SCAN+U, polymorph S18, Ir with 5 electrons: 5 of 5 starts converged (the shell has 1 high-spin filling), and the lowest 5 are listed
start                        above lowest (eV an ion)  gap (eV)  moments (μB)
↑ z2 xz yz x2-y2 xy, ↓ none  0.0000                    1.27      O |m| 0.00 to 0.16 Cr |m| 0.00 to 0.00 Ir |m| 0.41 to 0.53
↑ xz yz xy, ↓ xz yz          0.0003                    1.26      O |m| 0.00 to 0.17 Cr |m| 0.00 to 0.00 Ir |m| 0.41 to 0.53
↑ z2 xz yz xy, ↓ yz          0.0589                    0.48      O |m| 0.00 to 0.25 Cr |m| 0.00 to 0.00 Ir |m| 0.39 to 0.40
↑ z2 xz yz xy, ↓ xz          0.0589                    0.49      O |m| 0.00 to 0.25 Cr |m| 0.00 to 0.01 Ir |m| 0.38 to 0.40
↑ xz yz xy, ↓ yz xy          0.0589                    0.49      O |m| 0.00 to 0.25 Cr |m| 0.00 to 0.00 Ir |m| 0.38 to 0.40

U-ramping in r²SCAN+U, polymorph S18
share of U  E (eV)         gap (eV)
0           -152005.76874  0.0
0.1         -152000.78018  0.0
0.2         -151995.8036   0.0
0.4         -151985.88667  0.0
0.6         -151976.30541  0.609
0.8         -151966.74601  0.929
1           -151957.31535  1.275

The routes to the ground state at that U, polymorph S18. Each is named for its start, which the run is free to leave. The fillings tried have the nominal charge's count of electrons, or one within an electron of it. Where none of them beat the state that the search began with, an element's lowest filling is that state's
route                          E (eV)         gap (eV)  moments (μB)
lowest of all                  -151957.31537  1.274     O |m| 0.00 to 0.16 Cr -0.00,+0.00,+0.00,-0.00 Ir +0.41,+0.53,+0.41,+0.53,+0.53,+0.41,+0.53,+0.41
each element's lowest filling  -151957.31536  1.275     O |m| 0.00 to 0.16 Cr -0.00,+0.00,+0.00,+0.00 Ir +0.41,+0.53,+0.41,+0.53,+0.53,+0.41,+0.53,+0.41
Our code's search              -151957.31537  1.274     O |m| 0.00 to 0.16 Cr -0.00,+0.00,+0.00,-0.00 Ir +0.41,+0.53,+0.41,+0.53,+0.53,+0.41,+0.53,+0.41
U-ramping                      -151957.31535  1.275     O |m| 0.00 to 0.16 Cr -0.00,+0.00,+0.00,+0.00 Ir +0.41,+0.53,+0.41,+0.53,+0.53,+0.41,+0.53,+0.41

Unlike fillings after relaxation of the cell and atoms in r²SCAN+U+D4, polymorph S18. The spin orders are calculated on filling 1
state      atoms  volume (Å³ an atom)  space group  E (eV)         gap (eV)  moments (μB)
filling 1  60     18.559               Pm           -151961.01882  1.263     O |m| 0.00 to 0.17 Cr -0.00,-0.00,-0.00,-0.00 Ir +0.44,+0.46,+0.44,+0.46,+0.46,+0.44,+0.46,+0.44
filling 2  60     18.553               P1           -151961.0176   1.258     O |m| 0.00 to 0.17 Cr -0.00,-0.00,-0.00,-0.00 Ir +0.44,+0.46,+0.44,+0.45,+0.46,+0.44,+0.45,+0.44

The primitive cell to which the supercells and wavevectors below refer, and its spins, polymorph S18
a =   5.4668  -0.0004   0.0738  (Å; length 5.467)
b =  -0.0008   9.7375   0.0001  (Å; length 9.738)
c =   0.2034  -0.0002  20.9208  (Å; length 20.922)
element  fractional position   moment (μB)
Ir       0.7025 0.5024 0.7499  +0.44
Ir       0.2512 0.4975 0.7520  +0.46
Ir       0.7023 0.9989 0.7500  +0.44
Ir       0.2510 0.0038 0.7520  +0.46
Ir       0.7643 0.5051 0.2490  +0.46
Ir       0.3128 0.4999 0.2511  +0.44
Ir       0.7632 0.9963 0.2490  +0.46
Ir       0.3118 0.0016 0.2511  +0.44

Collinear spin orders in r²SCAN+U, polymorph S18: the lowest 14 of 32, each against parallel spins in its own supercell (rows of the matrix on the primitive cell)
supercell    spins             above parallel (meV a primitive cell)  gap (eV)
101/010/002  duudduududduuddu  -536.139                               1.47
110/020/001  duuududduddduduu  -535.346                               1.45
110/020/001  udddduuuduuuuddd  -535.279                               1.45
101/010/002  dudududuudududud  -534.461                               1.43
100/010/001  udduuddu          -533.059                               1.58
100/010/001  udduduud          -533.057                               1.58
100/020/001  uduududddudduduu  -532.677                               1.58
100/010/001  udududud          -532.369                               1.57
100/010/001  ududdudu          -532.368                               1.57
100/020/001  udduudduudduuddd  -466.917                               1.33
100/020/001  duddduududuuuduu  -466.708                               1.33
110/020/001  uduuuduududddddd  -465.958                               1.45
200/010/001  udduduuduuududdu  -465.891                               1.46
100/020/001  duuddudduduuuduu  -465.710                               1.31

The order that is called the lowest from here on, polymorph S18
duudduududduuddu in 101/010/002

Heisenberg fit, E = −Σ J s·s′ over pairs of unit spins within 11.0 Å, polymorph S18: 32 orders, rms energy 367.426 meV, rms miss of an order that is left out 8.024 meV
pair   distance (Å)  pairs a cell  J (meV)         error (meV)
Ir–Ir  2.47–2.47     4             -69.531         0.432
Ir–Ir  3.00–3.00     4             3.050           0.611
Ir–Ir  4.78–4.95     8             -0.092          0.163
Ir–Ir  5.42–5.49     16            0.948           0.103
Ir–Ir  5.69–5.75     8             0.001           0.235
Ir–Ir  7.26–7.38     16            -0.005          0.081
Ir–Ir  7.93–7.94     4             not determined
Ir–Ir  8.47–8.47     4             not determined
Ir–Ir  9.29–9.33     8             not determined
Ir–Ir  9.74–9.79     16            -0.299          0.096
Ir–Ir  10.00–10.14   12            -0.023          0.106
Ir–Ir  10.23–10.24   4             not determined
Ir–Ir  10.45–10.65   10            0.024           0.114
Ir–Ir  10.67–10.83   8             not determined
Ir–Ir  10.88–10.93   12            not determined

Our DFT code, HSE06, polymorph S18, the lowest order, run in supercell 101/010/002
Crystal: 120 atoms, lattice volume = 2227.076 Å³
Magnetization: 0.0000 μB (528.0000 up, 528.0000 down)
Absolute magnetization: 18.7466 μB (∫|ρ↑−ρ↓|, with the PAW one-centre terms)
E sigma→0 (E₀):  -303544.487499 eV

Our DFT code, HSE06, polymorph S18, a rival (dudududuudududud in 101/010/002), run in supercell 101/010/002
Crystal: 120 atoms, lattice volume = 2227.076 Å³
Magnetization: 0.0000 μB (528.0000 up, 528.0000 down)
Absolute magnetization: 18.7602 μB (∫|ρ↑−ρ↓|, with the PAW one-centre terms)
E sigma→0 (E₀):  -303544.483704 eV
